# Searches of neighbouring compositions: MnAg2B12O21

DFT here is VASP in r²SCAN+rVV10. “The potential” is a learned interatomic potential.

AgB5O8, as DFT relaxed it:
Cc; a 11.841, b 6.163, c 8.207, α 90.0, β 97.6, γ 90.0
Ag 4a 0.646 0.334 0.424
B 4a 0.405 0.899 0.032
B 4a 0.545 0.190 0.018
B 4a 0.345 0.453 0.845
B 4a 0.251 0.348 0.568
B 4a 0.458 0.475 0.624
O 4a 0.483 0.248 0.602
O 4a 0.259 0.642 0.248
O 4a 0.550 0.603 0.579
O 4a 0.642 0.085 0.992
O 4a 0.339 0.481 0.015
O 4a 0.290 0.859 0.010
O 4a 0.440 0.095 0.980
O 4a 0.439 0.531 0.788
Ag has 6 O at 2.40–2.70 Å; B has 3 or 4 O at 1.35–1.59 Å.

The relaxation of AgB5O8 on the coarser k-mesh, printed by the script:
step   energy/eV  volume/Å³  force/(eV/Å)  pressure/GPa  cycles
   1  -267.34366    300.151        0.2001         0.445       9
   2  -267.34123    294.154        0.1966         1.217      10
   3  -267.35861    297.763        0.0291        -0.142      12
   4  -267.35867    296.847         0.018         0.087       9

VASP's OSZICAR for AgB5O8, on the final 4×4×3 k-mesh:
       N       E                     dE             d eps       ncg     rms          rms(c)
DAV:   1    -0.267404122677E+03   -0.26740E+03   -0.54725E+00  7952   0.174E+01    0.191E+00
DAV:   2    -0.267360517979E+03    0.43605E-01   -0.24500E-01  9552   0.433E+00    0.108E+00
DAV:   3    -0.267361078772E+03   -0.56079E-03   -0.87905E-02  9008   0.156E+00    0.463E-01
DAV:   4    -0.267360528764E+03    0.55001E-03   -0.15312E-02  9208   0.958E-01    0.200E-01
DAV:   5    -0.267360350113E+03    0.17865E-03   -0.23945E-03  9056   0.309E-01    0.382E-02
DAV:   6    -0.267360380206E+03   -0.30093E-04   -0.15132E-04  9248   0.108E-01    0.254E-02
DAV:   7    -0.267360395318E+03   -0.15112E-04   -0.22906E-05  6096   0.406E-02    0.101E-02
DAV:   8    -0.267360396622E+03   -0.13041E-05   -0.10248E-05  4472   0.366E-02
   1 F= -.26736040E+03 E0= -.26736040E+03  d E =-.753047E-71

Ag2B4O7, as DFT relaxed it:
Cm; a 8.593, b 7.598, c 4.383, α 90.0, β 120.2, γ 90.0
Ag 2a 0.186 0.500 0.896
Ag 2a 0.862 0.500 0.083
B 4b 0.117 0.174 0.346
B 4b 0.929 0.798 0.672
O 4b 0.256 0.699 0.392
O 4b 0.952 0.208 0.007
O 4b 0.076 0.801 0.635
O 2a 0.692 0.500 0.369
Ag has 6 O at 2.36–2.71 Å; B has 3 or 4 O at 1.36–1.48 Å.

The relaxation of Ag2B4O7 on the coarser k-mesh, printed by the script:
step   energy/eV  volume/Å³  force/(eV/Å)  pressure/GPa  cycles
   1  -133.50908    124.707        0.1847         0.531       8
   2  -133.51721    122.228        0.1738         2.083      11
   3  -133.53316    123.614        0.0844        -0.894      11
   4  -133.53967    123.879        0.0525        -0.096      10
   5  -133.54018    123.709        0.0173        -0.037      11

VASP's OSZICAR for Ag2B4O7, on the final 6×5×5 k-mesh:
       N       E                     dE             d eps       ncg     rms          rms(c)
DAV:   1    -0.133570837570E+03   -0.13357E+03   -0.27404E+00  8800   0.157E+01    0.150E+00
DAV:   2    -0.133541294763E+03    0.29543E-01   -0.14175E-01  9912   0.449E+00    0.845E-01
DAV:   3    -0.133540175983E+03    0.11188E-02   -0.32612E-02  9800   0.133E+00    0.355E-01
DAV:   4    -0.133540411542E+03   -0.23556E-03   -0.51478E-03  9784   0.783E-01    0.126E-01
DAV:   5    -0.133540246004E+03    0.16554E-03   -0.94206E-04 10016   0.267E-01    0.280E-02
DAV:   6    -0.133540271575E+03   -0.25571E-04   -0.97766E-05  9888   0.134E-01    0.167E-02
DAV:   7    -0.133540272609E+03   -0.10341E-05   -0.63496E-06  5544   0.390E-02
   1 F= -.13354027E+03 E0= -.13354027E+03  d E =-.160799E-22

MnAg2B4O9, as DFT relaxed it:
P1; a 4.344, b 6.307, c 6.461, α 106.3, β 109.0, γ 104.6
Mn 0.705 0.379 0.560
Ag 0.203 0.881 0.071
Ag 0.622 0.615 0.126
B 0.097 0.345 0.290
B 0.333 0.748 0.643
B 0.174 0.094 0.573
B 0.797 0.156 0.840
O 0.088 0.317 0.060
O 0.653 0.926 0.836
O 0.889 0.147 0.624
O 0.525 0.266 0.774
O 0.130 0.617 0.750
O 0.408 0.563 0.480
O 0.125 0.850 0.508
O 0.203 0.155 0.367
O 0.771 0.338 0.297
Mn has 6 O at 1.78–2.00 Å; Ag has 3 or 6 O at 2.14–2.80 Å; B has 4 O at 1.41–1.57 Å.

The relaxation of MnAg2B4O9 on the coarser k-mesh, printed by the script:
step   energy/eV  volume/Å³  force/(eV/Å)  pressure/GPa  cycles
   1  -167.09874    148.644        0.2008         0.673      19
   2  -167.10897    148.788        0.0189         0.028      12

VASP's OSZICAR for MnAg2B4O9, on the final 6×4×4 k-mesh:
       N       E                     dE             d eps       ncg     rms          rms(c)
DAV:   1     0.212255380404E+04    0.21226E+04   -0.73414E+04 27137   0.216E+03
DAV:   2     0.249629594122E+02   -0.20976E+04   -0.19509E+04 25029   0.108E+03
DAV:   3    -0.221188129843E+03   -0.24615E+03   -0.23525E+03 32194   0.378E+02
DAV:   4    -0.234900093244E+03   -0.13712E+02   -0.13362E+02 32512   0.996E+01
DAV:   5    -0.235702412607E+03   -0.80232E+00   -0.78408E+00 30608   0.182E+01
DAV:   6    -0.235780948864E+03   -0.78536E-01   -0.77516E-01 30880   0.614E+00    0.357E+01
DAV:   7    -0.171285232458E+03    0.64496E+02   -0.42544E+01 28968   0.993E+01    0.142E+01
DAV:   8    -0.167317390637E+03    0.39678E+01   -0.10997E+01 32208   0.436E+01    0.804E+00
DAV:   9    -0.167122687857E+03    0.19470E+00   -0.13796E+00 32016   0.110E+01    0.558E+00
DAV:  10    -0.167049337082E+03    0.73351E-01   -0.77377E-01 30784   0.131E+01    0.289E+00
DAV:  11    -0.167107263764E+03   -0.57927E-01   -0.23748E-01 31768   0.857E+00    0.164E+00
DAV:  12    -0.167103650383E+03    0.36134E-02   -0.68518E-02 30944   0.674E+00    0.719E-01
DAV:  13    -0.167108423770E+03   -0.47734E-02   -0.15379E-02 32464   0.108E+00    0.380E-01
DAV:  14    -0.167108709129E+03   -0.28536E-03   -0.33482E-03 30856   0.975E-01    0.168E-01
DAV:  15    -0.167109111751E+03   -0.40262E-03   -0.94011E-04 31384   0.369E-01    0.836E-02
DAV:  16    -0.167109082880E+03    0.28872E-04   -0.37600E-04 32424   0.351E-01    0.298E-02
DAV:  17    -0.167109090455E+03   -0.75756E-05   -0.63006E-05 28056   0.647E-02    0.205E-02
DAV:  18    -0.167109090883E+03   -0.42807E-06   -0.98898E-06 15544   0.891E-02
   1 F= -.16710909E+03 E0= -.16710909E+03  d E =-.164363E-17  mag=     3.0002

MnAg2B6O12, as DFT relaxed it:
P-1; a 5.780, b 6.279, c 6.756, α 67.8, β 66.4, γ 71.1
Mn 1d 0.500 0.000 0.000
Ag 2i 0.458 0.254 0.387
B 2i 0.947 0.636 0.853
B 2i 0.007 0.828 0.113
B 2i 0.816 0.256 0.581
O 2i 0.148 0.688 0.644
O 2i 0.035 0.631 0.041
O 2i 0.013 0.236 0.656
O 2i 0.699 0.765 0.857
O 2i 0.794 0.024 0.049
O 2i 0.574 0.227 0.719
Mn has 6 O at 1.88–1.92 Å; Ag has 4 O at 2.23–2.52 Å; B has 3 or 4 O at 1.36–1.54 Å.

The relaxation of MnAg2B6O12 on the coarser k-mesh, printed by the script:
step   energy/eV  volume/Å³  force/(eV/Å)  pressure/GPa  cycles
   1  -211.69059    203.552        0.2104          0.49      18
   2  -211.70441    203.673        0.0377        -0.014      12

VASP's OSZICAR for MnAg2B6O12, on the final 5×4×4 k-mesh:
       N       E                     dE             d eps       ncg     rms          rms(c)
DAV:   1     0.243251006832E+04    0.24325E+04   -0.86036E+04 26340   0.200E+03
DAV:   2     0.354710177865E+02   -0.23970E+04   -0.22124E+04 24498   0.103E+03
DAV:   3    -0.274111861475E+03   -0.30958E+03   -0.29512E+03 31610   0.360E+02
DAV:   4    -0.291557016903E+03   -0.17445E+02   -0.16992E+02 31688   0.972E+01
DAV:   5    -0.292542995103E+03   -0.98598E+00   -0.96368E+00 29176   0.180E+01
DAV:   6    -0.292643203158E+03   -0.10021E+00   -0.98839E-01 30512   0.652E+00    0.374E+01
DAV:   7    -0.216984002334E+03    0.75659E+02   -0.43502E+01 28320   0.825E+01    0.170E+01
DAV:   8    -0.212517278404E+03    0.44667E+01   -0.17976E+01 30832   0.558E+01    0.114E+01
DAV:   9    -0.212068690542E+03    0.44859E+00   -0.47467E+00 29224   0.454E+01    0.728E+00
DAV:  10    -0.211658890174E+03    0.40980E+00   -0.11993E+00 30728   0.961E+00    0.493E+00
DAV:  11    -0.211694644378E+03   -0.35754E-01   -0.79067E-01 30104   0.794E+00    0.194E+00
DAV:  12    -0.211700882640E+03   -0.62383E-02   -0.14222E-01 30712   0.566E+00    0.837E-01
DAV:  13    -0.211706497316E+03   -0.56147E-02   -0.31500E-02 31144   0.169E+00    0.402E-01
DAV:  14    -0.211704952854E+03    0.15445E-02   -0.11326E-02 29416   0.157E+00    0.157E-01
DAV:  15    -0.211705628635E+03   -0.67578E-03   -0.16628E-03 31056   0.526E-01    0.855E-02
DAV:  16    -0.211705672420E+03   -0.43785E-04   -0.24399E-04 30944   0.263E-01    0.426E-02
DAV:  17    -0.211705672838E+03   -0.41781E-06   -0.89753E-05 26264   0.231E-01    0.151E-02
DAV:  18    -0.211705677609E+03   -0.47712E-05   -0.14619E-05 15904   0.485E-02
   1 F= -.21170568E+03 E0= -.21170568E+03  d E =-.229381E-13  mag=     2.9999

AgB3O5, as DFT relaxed it:
Pna21; a 10.295, b 8.305, c 3.850, α 90.0, β 90.0, γ 90.0
Ag 4a 0.424 0.411 0.744
B 4a 0.663 0.247 0.089
B 4a 0.688 0.961 0.280
B 4a 0.529 0.898 0.823
O 4a 0.533 0.245 0.181
O 4a 0.703 0.391 0.960
O 4a 0.736 0.113 0.128
O 4a 0.634 0.853 0.032
O 4a 0.573 0.009 0.525
Ag has 5 O at 2.37–2.80 Å; B has 3 or 4 O at 1.35–1.56 Å.

The relaxation of AgB3O5 on the coarser k-mesh, printed by the script:
step   energy/eV  volume/Å³  force/(eV/Å)  pressure/GPa  cycles
   1  -357.61135    334.668        0.1245        -1.537       8
   2  -357.64789    329.215        0.0214        -0.016      11

VASP's OSZICAR for AgB3O5, on the final 6×3×3 k-mesh:
       N       E                     dE             d eps       ncg     rms          rms(c)
DAV:   1    -0.357716431665E+03   -0.35772E+03   -0.75703E+00  7192   0.174E+01    0.234E+00
DAV:   2    -0.357653470013E+03    0.62962E-01   -0.30612E-01  7920   0.418E+00    0.134E+00
DAV:   3    -0.357652786324E+03    0.68369E-03   -0.12321E-01  7776   0.170E+00    0.560E-01
DAV:   4    -0.357651099735E+03    0.16866E-02   -0.22690E-02  7880   0.105E+00    0.241E-01
DAV:   5    -0.357650932627E+03    0.16711E-03   -0.30787E-03  7576   0.330E-01    0.473E-02
DAV:   6    -0.357650945863E+03   -0.13236E-04   -0.14897E-04  7936   0.113E-01    0.266E-02
DAV:   7    -0.357650967439E+03   -0.21576E-04   -0.18029E-05  4440   0.458E-02    0.749E-03
DAV:   8    -0.357650971911E+03   -0.44722E-05   -0.21063E-05  3968   0.373E-02
   1 F= -.35765097E+03 E0= -.35765097E+03  d E =-.182748E-24

Mn3Ag4O8, as DFT relaxed it:
R32; a 12.566, b 12.566, c 15.190, α 90.0, β 90.0, γ 120.0
Mn 9e 0.540 0.000 0.500
Mn 9d 0.371 0.333 0.333
Mn 18f 0.945 0.848 0.305
Ag 3b 0.000 0.000 0.500
Ag 18f 0.785 0.296 0.429
Ag 18f 0.269 0.125 0.523
Ag 9d 0.005 0.333 0.333
O 18f 0.245 0.058 0.228
O 18f 0.050 0.143 0.365
O 6c 0.000 0.000 0.236
O 18f 0.895 0.718 0.384
O 18f 0.118 0.616 0.588
O 18f 0.410 0.318 0.578
Mn has 6 O at 1.86–1.97 Å; Ag has 2 to 6 O at 2.18–2.58 Å.

The relaxation of Mn3Ag4O8 on the coarser k-mesh, printed by the script:
step   energy/eV  volume/Å³  force/(eV/Å)  pressure/GPa  cycles
   1  -757.32035    721.916        0.3361         -4.44      21
   2  -757.93052    701.831        0.1671        -1.502      15
   3  -758.00634    690.561        0.0609         0.424      15
   4  -758.00854    692.422        0.0142         0.077      14

VASP's OSZICAR for Mn3Ag4O8, on the final 3×3×3 k-mesh:
       N       E                     dE             d eps       ncg     rms          rms(c)
DAV:   1     0.224424552427E+05    0.22442E+05   -0.33513E+05 12825   0.277E+03
DAV:   2     0.376264386543E+04   -0.18680E+05   -0.17688E+05 13125   0.129E+03
DAV:   3    -0.250546918297E+03   -0.40132E+04   -0.36274E+04 18075   0.753E+02
DAV:   4    -0.999720310749E+03   -0.74917E+03   -0.64583E+03 20415   0.397E+02
DAV:   5    -0.114655207946E+04   -0.14683E+03   -0.12788E+03 19845   0.213E+02
DAV:   6    -0.117174240249E+04   -0.25190E+02   -0.23810E+02 20850   0.743E+01    0.105E+02
DAV:   7    -0.767445097635E+03    0.40430E+03   -0.33343E+02 17850   0.153E+02    0.369E+01
DAV:   8    -0.758663443638E+03    0.87817E+01   -0.12562E+02 20220   0.741E+01    0.220E+01
DAV:   9    -0.758615094747E+03    0.48349E-01   -0.16079E+01 19770   0.567E+01    0.143E+01
DAV:  10    -0.757905954034E+03    0.70914E+00   -0.30177E+00 20145   0.103E+01    0.104E+01
DAV:  11    -0.757945050875E+03   -0.39097E-01   -0.43571E+00 18765   0.121E+01    0.401E+00
DAV:  12    -0.758007678931E+03   -0.62628E-01   -0.59015E-01 20085   0.660E+00    0.228E+00
DAV:  13    -0.758002786413E+03    0.48925E-02   -0.91538E-02 20535   0.176E+00    0.128E+00
DAV:  14    -0.758008137952E+03   -0.53515E-02   -0.46196E-02 19710   0.186E+00    0.571E-01
DAV:  15    -0.758008124340E+03    0.13612E-04   -0.84924E-03 19650   0.710E-01    0.337E-01
DAV:  16    -0.758007410873E+03    0.71347E-03   -0.37265E-03 19605   0.682E-01    0.843E-02
DAV:  17    -0.758007536394E+03   -0.12552E-03   -0.11580E-03 19815   0.256E-01    0.827E-02
DAV:  18    -0.758007415441E+03    0.12095E-03   -0.91020E-05 11265   0.139E-01    0.355E-02
DAV:  19    -0.758007404230E+03    0.11210E-04   -0.15515E-04 12960   0.612E-02
   1 F= -.75800740E+03 E0= -.75800740E+03  d E =-.114681E-30  mag=    35.9977

The lowest states of the two searches for AgB5O8, in the potential:
group  atoms  Å³/atom  meV/atom
Cc        28    10.72       0.0
Pc        28     9.39       4.2
P1        28    10.70       9.8
P1        14    10.82      13.6
P1        14     8.82      14.0
P1        14    10.70      14.2
P1        14    10.70      14.2
P1        14    11.28      16.0
P1        14    11.42      16.1
P1        14     9.19      16.3
P1        14     9.19      16.3
P1        14    10.02      17.5

The lowest of them:
P1; a 6.234, b 6.671, c 8.217, α 95.8, β 90.1, γ 117.9
Ag 0.814 0.802 0.429
Ag 0.488 0.801 0.928
B 0.011 0.310 0.034
B 0.857 0.589 0.020
B 0.388 0.189 0.843
B 0.301 0.189 0.343
B 0.799 0.310 0.534
B 0.232 0.589 0.520
B 0.401 0.003 0.569
B 0.102 0.003 0.069
B 0.479 0.413 0.619
B 0.434 0.413 0.119
O 0.730 0.466 0.598
O 0.119 0.017 0.249
O 0.444 0.597 0.571
O 0.653 0.597 0.072
O 0.236 0.466 0.098
O 0.398 0.017 0.749
O 0.059 0.784 0.997
O 0.356 0.178 0.014
O 0.935 0.080 0.013
O 0.645 0.080 0.514
O 0.224 0.784 0.497
O 0.322 0.178 0.514
O 0.847 0.379 0.988
O 0.032 0.379 0.488
O 0.404 0.376 0.784
O 0.472 0.376 0.284
Ag has 6 O at 2.39–2.77 Å; B has 3 or 4 O at 1.34–1.57 Å.

The lowest states of the two searches for AgB4O7, in the potential:
group  atoms  Å³/atom  meV/atom
Cmcm      24     7.86       0.0
Cmcm      24     7.86       0.0
P1        24    10.81       3.3
P1        24    11.08       5.8
P1        24    10.75      10.4
C2/c      24     7.89      23.4
C2/c      24     7.89      23.4
P1        24    10.76      23.6
Cm        24     8.09      30.6
C2/m      24     7.83      30.7
Cm        12     9.09      32.1
P21       24     8.10      33.9

The lowest of them:
Cmcm; a 10.978, b 6.608, c 5.202, α 90.0, β 90.0, γ 90.0
Ag 4c 0.000 0.287 0.750
B 8g 0.117 0.198 0.250
B 8e 0.212 0.500 0.500
O 8g 0.714 0.525 0.250
O 16h 0.137 0.322 0.474
O 4c 0.000 0.898 0.750
Ag has 4 O at 2.09 Å; B has 4 O at 1.43–1.56 Å.

The lowest states of the two searches for Ag2B4O7, in the potential:
group  atoms  Å³/atom  meV/atom
Cm        13     9.59       0.0
Pnn2      26     9.57       2.8
Pnn2      26     9.57       2.8
P1        26     9.53       8.2
P2/c      26     9.77       8.9
P2/c      26     9.77       8.9
P21       26     9.99      13.0
P21       26     9.99      13.0
P1        13    10.89      17.0
P1        13    10.89      17.0
Ama2      26     9.69      19.4
P1        13    10.85      20.0

The lowest of them:
Cm; a 8.684, b 7.542, c 4.399, α 90.0, β 120.0, γ 90.0
Ag 2a 0.793 0.500 0.080
Ag 2a 0.157 0.500 0.933
B 4b 0.885 0.177 0.655
B 4b 0.070 0.792 0.328
O 4b 0.741 0.701 0.605
O 4b 0.046 0.217 0.993
O 4b 0.925 0.793 0.370
O 2a 0.317 0.500 0.635
Ag has 6 O at 2.33–2.68 Å; B has 3 or 4 O at 1.36–1.48 Å.

The lowest states of the two searches for MnB2O5, in the potential:
group  atoms  Å³/atom  meV/atom
Pbcn      32     9.53       0.0
C2/m      16     9.33      43.3
P-1       16     7.96      46.9
P-1       16     7.96      46.9
P-1       16     8.85      47.6
P-1       16     8.54      51.2
P-1       32     9.03      52.8
P-1       32     9.41      53.5
P1        32     8.31      54.0
C2/c      16    10.08      56.6
C2/c      16    10.08      56.6
Cc        16     8.33      56.8

The lowest of them:
Pbcn; a 6.301, b 9.507, c 5.091, α 90.0, β 90.0, γ 90.0
Mn 4c 0.500 0.914 0.250
B 8d 0.831 0.856 0.854
O 4c 0.500 0.426 0.750
O 8d 0.677 0.786 0.390
O 8d 0.341 0.064 0.062
Mn has 6 O at 1.80–1.99 Å; B has 3 O at 1.36–1.39 Å.

The lowest states of the two searches for MnB4O8, in the potential:
group  atoms  Å³/atom  meV/atom
P-1       26     8.01       0.0
P-1       26     8.36       8.3
C2/c      26     8.72      10.7
C2/c      26     8.72      10.7
P-1       26     7.98      11.8
P1        26    10.34      12.9
Cc        26     8.69      13.5
Cc        26     8.69      13.5
C2/c      26     8.71      15.5
C2/c      26     8.71      15.5
C2        26     8.96      15.7
P1        26     8.11      16.7

The lowest of them:
P-1; a 4.313, b 7.490, c 7.562, α 62.6, β 88.1, γ 74.9
Mn 2i 0.745 0.983 0.257
B 2i 0.873 0.747 0.722
B 2i 0.608 0.290 0.772
B 2i 0.121 0.257 0.959
B 2i 0.396 0.710 0.567
O 2i 0.963 0.499 0.907
O 2i 0.547 0.502 0.672
O 2i 0.043 0.773 0.556
O 2i 0.476 0.802 0.353
O 2i 0.528 0.817 0.667
O 2i 0.460 0.207 0.960
O 2i 0.032 0.164 0.163
O 2i 0.972 0.203 0.831
Mn has 6 O at 1.90–2.25 Å; B has 3 or 4 O at 1.36–1.62 Å; O–O contacts of 1.47 Å.

The lowest states of the two searches for MnB6O11, in the potential:
group  atoms  Å³/atom  meV/atom
P1        36     8.14       0.0
P1        36     8.13       1.1
P1        36     8.13       3.0
P1        36     8.15       4.2
P1        36     8.14       4.6
Cc        36     8.20       6.2
P1        18     9.76       7.3
P1        36    11.53      10.5
P1        36    10.47      18.3
P1        36    11.46      21.0
P1        36    10.84      21.5
P1        36    11.09      22.0

The lowest of them:
P1; a 4.367, b 4.368, c 17.647, α 90.1, β 90.2, γ 119.5
Mn 0.219 0.298 0.811
Mn 0.196 0.275 0.187
B 0.500 0.897 0.085
B 0.253 0.662 0.584
B 0.894 0.636 0.288
B 0.561 0.981 0.706
B 0.902 0.663 0.912
B 0.575 0.308 0.416
B 0.818 0.579 0.085
B 0.579 0.312 0.583
B 0.553 0.973 0.293
B 0.583 0.981 0.912
B 0.250 0.659 0.415
B 0.902 0.645 0.711
O 0.873 0.330 0.899
O 0.647 0.726 0.874
O 0.251 0.952 0.899
O 0.294 0.370 0.414
O 0.904 0.586 0.390
O 0.505 0.978 0.378
O 0.235 0.698 0.735
O 0.860 0.938 0.723
O 0.620 0.318 0.734
O 0.611 0.309 0.264
O 0.852 0.930 0.277
O 0.227 0.688 0.264
O 0.754 0.832 0.123
O 0.528 0.229 0.097
O 0.151 0.607 0.097
O 0.908 0.592 0.609
O 0.511 0.983 0.621
O 0.297 0.373 0.585
O 0.797 0.685 0.998
O 0.609 0.180 0.499
O 0.608 0.878 0.998
O 0.303 0.826 0.499
Mn has 6 O at 2.18–2.24 Å; B has 3 or 4 O at 1.37–1.62 Å; O–O contacts of 1.44–1.46 Å.

The lowest states of the two searches for MnAg2B6O12, in the potential:
group  atoms  Å³/atom  meV/atom
P-1       21     9.69       0.0
P-1       21    10.10       8.7
R-3       21     9.94      19.7
R-3       21     9.95      19.7
P-1       21     9.69      22.4
P-1       21     9.86      27.7
C2/c      42    10.29      29.1
P-1       21    10.10      30.9
P1        42     9.82      33.4
P-1       21     9.72      36.4
P-1       21    10.11      50.1
P-3       21    10.46      57.0

The lowest of them:
P-1; a 5.778, b 6.267, c 6.743, α 68.1, β 66.4, γ 71.6
Mn 1d 0.500 0.000 0.000
Ag 2i 0.461 0.270 0.376
B 2i 0.944 0.635 0.856
B 2i 0.004 0.830 0.114
B 2i 0.823 0.250 0.579
O 2i 0.143 0.693 0.646
O 2i 0.032 0.631 0.042
O 2i 0.019 0.233 0.654
O 2i 0.695 0.759 0.863
O 2i 0.796 0.023 0.046
O 2i 0.581 0.222 0.717
Mn has 6 O at 1.87–1.91 Å; Ag has 4 O at 2.23–2.54 Å; B has 3 or 4 O at 1.36–1.53 Å.

The lowest states of the two searches for MnAg2B4O9, in the potential:
group  atoms  Å³/atom  meV/atom
P1        16     9.29       0.0
P1        16     9.66      10.6
P1        16    10.38      27.5
P1        32    10.92      38.3
P1        32    10.73      39.5
P1        48    10.55      40.3
P1        16    11.27      40.5
P1        16    11.96      40.7
P1        16    11.99      45.1
P1        32    11.47      46.8
P1        16    10.42      48.8
P1        16    10.92      53.7

The lowest of them:
P1; a 4.350, b 6.305, c 6.459, α 106.4, β 109.1, γ 104.5
Mn 0.706 0.379 0.561
Ag 0.203 0.887 0.068
Ag 0.617 0.613 0.127
B 0.097 0.344 0.291
B 0.333 0.748 0.642
B 0.175 0.094 0.573
B 0.796 0.156 0.840
O 0.087 0.316 0.061
O 0.652 0.926 0.835
O 0.891 0.149 0.625
O 0.526 0.266 0.775
O 0.131 0.619 0.750
O 0.407 0.562 0.480
O 0.125 0.849 0.506
O 0.203 0.155 0.367
O 0.771 0.336 0.298
Mn has 6 O at 1.78–2.00 Å; Ag has 3 or 6 O at 2.13–2.79 Å; B has 4 O at 1.42–1.56 Å.

The lowest states of the two searches for MnAg2B8O14, in the potential:
group  atoms  Å³/atom  meV/atom
P-1       50    10.42       0.0
P1        50    10.39       0.8
C2/c      50    10.47       0.9
Cc        50    10.33       4.1
P1        25    10.26       7.3
P1        25    10.20       7.9
P1        50    10.27       7.9
P1        50    10.38       8.2
P1        50    10.07       8.6
P1        25     9.88       9.4
P1        25     9.78      11.3
P1        50    10.23      12.2

The lowest of them:
P-1; a 7.837, b 8.419, c 8.742, α 108.0, β 103.5, γ 97.3
Mn 2i 0.494 0.190 0.623
Ag 2i 0.019 0.297 0.499
Ag 2i 0.975 0.196 0.121
B 2i 0.828 0.801 0.181
B 2i 0.413 0.678 0.664
B 2i 0.340 0.956 0.791
B 2i 0.838 0.071 0.682
B 2i 0.669 0.538 0.202
B 2i 0.763 0.455 0.653
B 2i 0.762 0.518 0.958
B 2i 0.644 0.940 0.791
O 2i 0.306 0.286 0.760
O 2i 0.092 0.446 0.343
O 2i 0.312 0.970 0.447
O 2i 0.707 0.217 0.269
O 2i 0.304 0.561 0.944
O 2i 0.265 0.585 0.204
O 2i 0.180 0.974 0.178
O 2i 0.485 0.961 0.189
O 2i 0.613 0.483 0.312
O 2i 0.622 0.351 0.517
O 2i 0.000 0.156 0.685
O 2i 0.218 0.045 0.840
O 2i 0.841 0.686 0.022
O 2i 0.602 0.770 0.740
Mn has 6 O at 2.09–2.35 Å; Ag has 4 or 6 O at 2.23–2.71 Å; B has 3 or 4 O at 1.32–1.48 Å.
